# Thermal expansion and heat capacity: Ba2AuF7, polymorph S8

The nominal charges in Ba2AuF7 are Ba +2, Au +3 and F -1.

Thermal expansion and heat capacity of polymorph S8, from harmonic phonons in the learned potential
| At 300 K | Value | Error bar | The bar covers |
| --- | --- | --- | --- |
| Volume expansion, first order (10⁻⁶/K) | 71.7 | ±20.2 | supercell, mesh and strain; the two theories |
| Volume expansion, quasi-harmonic over volume (10⁻⁶/K) | 91.8 | ±20.9 | the two theories; the fit's range |
| Grüneisen parameter, αBV/Cv | 1.42 | ±0.40 | supercell, mesh and strain; the two theories |
| Cp (J/(K mol of atoms)) | 22.63 | ±0.41 | supercell, mesh and strain; the expansion's bar |
| Vibrational entropy (J/(K mol of atoms)) | 31.03 | ±0.13 | supercell, mesh and strain |
| Static bulk modulus (GPa) | 44.1 | ±0.1 | supercell, mesh and strain |
| Bulk modulus, quasi-harmonic over volume (GPa) | 36.6 | ±1.4 | the fit's range |
| Cp (J/(g K)) | 0.374 | ±0.007 | supercell, mesh and strain; the expansion's bar |
| Debye temperature of the hot limit, from the mean square frequency (K) | 527 | not calculated | nothing |

Linear expansion of S8 at 300 K, to first order (10⁻⁶/K)
| Run | Along a | Along b | Along c | Least principal value | Middle | Greatest |
| --- | --- | --- | --- | --- | --- | --- |
| Main | 9.4 | 33.5 | 31.4 | −2.5 | 33.3 | 40.9 |
| Repeated with other settings | 7.9 | 33.5 | 31.1 | −3.1 | 31.4 | 45.5 |

Against temperature
| T (K) | Volume expansion, first order (10⁻⁶/K) | Volume expansion, quasi-harmonic over volume (10⁻⁶/K) | Cp, first order (J/(g K)) | Bulk modulus, quasi-harmonic over volume (GPa) |
| --- | --- | --- | --- | --- |
| 100 | 52.8 | 60.0 | 0.222 | 41.5 |
| 200 | 67.3 | 80.4 | 0.329 | 39.1 |
| 300 | 71.7 | 91.8 | 0.374 | 36.6 |
| 400 | 73.6 | none | 0.399 | none |
| 600 | 75.0 | none | 0.424 | none |

Sources of the error bar on the first-order volume expansion of S8, added in quadrature
| Source | Arithmetic | Change (10⁻⁶/K) |
| --- | --- | --- |
| supercell, mesh and strain | 73.79 − 71.71 | 2.08 |
| the two theories | 91.84 − 71.71 | 20.13 |

Limits and warnings
No bar covers anharmonicity beyond the quasi-harmonic level or the functional's error.
With the force constants interpolated between the supercell's own wave vectors, S8 has imaginary modes down to 0.52i THz, which are left out of any sum that meets them. At q = (−3/10, −1/10, 1/10) in the conventional cell's reciprocal axes, interpolation gives 0.52i THz, and a supercell that holds that wave vector gives 0.54 THz. So that mode is an artefact of the interpolation. False softness tends to overstate the atoms' thermal motion, and makes other values that hang on the lowest modes less sure.
In S8 41% of the rms force at 600 K isn't harmonic, so its values at that temperature and above are rough.
No separate long-range electric term is added to the phonons, so the splitting of longitudinal from transverse optical modes is missing at Γ and rough near it.
Values above room temperature assume that the phase survives.

Wall time and hardware
The relaxation and the phonons at rest, under strain and at each volume, with their tests, in the learned potential, for S8 (60 atoms in the cell): 29 s on one H100 and 20 CPU cores, both shared with up to five other calculations.


The route over volume fits a parabola to the phonons' free energy and entropy. On the same volumes, other polynomials give:
| T (K) | Fit | Volume expansion (10⁻⁶/K) | Bulk modulus (GPa) |
| --- | --- | --- | --- |
| 300 | Parabola, as above | 91.8 | 36.6 |
| 300 | Cubic | 114.8 | 30.5 |
| 300 | Quartic | 137.1 | 25.9 |
So these quasi-harmonic values hang on the fit's order, which no bar covers. The higher orders also follow the noise more, so they
  don't replace the parabola's.